# Phonons of Rb3Cd2Cl7 in DFT: Rb3SrCaCdCl9

Calculated with VASP (r²SCAN+rVV10) and phonopy.

## The displacements

| Run | Atom | Displacement (Å) | Energy above the undisplaced cell (meV) | Restoring force over displacement (eV/Å²) | Electronic steps |
| --- | --- | --- | --- | --- | --- |
| 1 | Cl 1 | 0.0141 0.0000 0.0142 | 0.54 | 1.470 | 21 |
| 2 | Cl 1 | −0.0143 0.0000 0.0140 | 0.24 | 1.485 | 30 |
| 3 | Cl 1 | 0.0055 −0.0192 0.0000 | 1.30 | 6.249 | 16 |
| 4 | Cl 3 | 0.0141 0.0000 0.0142 | 1.47 | 7.321 | 20 |
| 5 | Cl 3 | −0.0143 0.0000 0.0140 | 0.34 | 1.669 | 33 |
| 6 | Cl 3 | 0.0055 −0.0192 0.0000 | 0.37 | 1.679 | 16 |
| 7 | Cl 5 | 0.0141 0.0000 0.0142 | 0.30 | 1.427 | 40 |
| 8 | Cl 5 | −0.0143 0.0000 0.0140 | 1.34 | 6.726 | 32 |
| 9 | Cl 5 | 0.0055 −0.0192 0.0000 | 0.15 | 1.620 | 18 |
| 10 | Cl 7 | 0.0141 0.0000 0.0142 | 1.33 | 6.782 | 21 |
| 11 | Cl 7 | −0.0143 0.0000 0.0140 | 0.31 | 1.474 | 40 |
| 12 | Cl 7 | 0.0055 −0.0192 0.0000 | 0.64 | 1.784 | 5 |
| 13 | Cl 9 | 0.0141 0.0000 0.0142 | 0.27 | 1.374 | 23 |
| 14 | Cl 9 | −0.0143 0.0000 0.0140 | 1.37 | 6.785 | 50 |
| 15 | Cl 9 | 0.0055 −0.0192 0.0000 | 0.47 | 1.617 | 25 |
| 16 | Cl 11 | 0.0141 0.0000 0.0142 | 0.21 | 1.114 | 18 |
| 17 | Cl 11 | −0.0143 0.0000 0.0140 | 0.18 | 1.044 | 20 |
| 18 | Cl 11 | 0.0055 −0.0192 0.0000 | 1.75 | 5.657 | 16 |
| 19 | Cl 13 | 0.0141 0.0000 0.0142 | 0.19 | 1.081 | 24 |
| 20 | Cl 13 | −0.0143 0.0000 0.0140 | 0.21 | 1.062 | 40 |
| 21 | Cl 13 | 0.0055 −0.0192 0.0000 | 0.45 | 5.148 | 19 |
| 22 | Rb 29 | 0.0141 0.0000 0.0142 | 0.26 | 1.240 | 25 |
| 23 | Rb 29 | −0.0143 0.0000 0.0140 | 0.23 | 1.340 | 18 |
| 24 | Rb 29 | 0.0055 −0.0192 0.0000 | 0.34 | 2.050 | 21 |
| 25 | Rb 31 | 0.0141 0.0000 0.0142 | 0.26 | 1.235 | 19 |
| 26 | Rb 31 | −0.0143 0.0000 0.0140 | 0.25 | 1.388 | 31 |
| 27 | Rb 31 | 0.0055 −0.0192 0.0000 | 0.47 | 2.006 | 21 |
| 28 | Rb 33 | 0.0141 0.0000 0.0142 | 0.22 | 1.118 | 18 |
| 29 | Rb 33 | −0.0143 0.0000 0.0140 | 0.27 | 1.380 | 32 |
| 30 | Rb 33 | 0.0055 −0.0192 0.0000 | 0.24 | 1.233 | 17 |
| 31 | Cd 41 | 0.0141 0.0000 0.0142 | 1.14 | 5.792 | 18 |
| 32 | Cd 41 | −0.0143 0.0000 0.0140 | 1.09 | 5.394 | 5 |
| 33 | Cd 41 | 0.0055 −0.0192 0.0000 | 1.27 | 6.624 | 21 |
| 34 | Cd 43 | 0.0141 0.0000 0.0142 | 1.16 | 5.778 | 19 |
| 35 | Cd 43 | −0.0143 0.0000 0.0140 | 1.08 | 5.416 | 22 |
| 36 | Cd 43 | 0.0055 −0.0192 0.0000 | 1.36 | 6.603 | 20 |
| 37 | Cl 1 | −0.0141 0.0000 −0.0142 | 0.05 | 1.456 | 27 |
| 38 | Cl 1 | 0.0143 0.0000 −0.0140 | 0.35 | 1.501 | 19 |
| 39 | Cl 1 | −0.0055 0.0192 −0.0000 | 1.18 | 6.194 | 24 |
| 40 | Cl 3 | −0.0141 0.0000 −0.0142 | 1.44 | 7.289 | 18 |
| 41 | Cl 3 | 0.0143 0.0000 −0.0140 | 0.33 | 1.657 | 23 |
| 42 | Cl 3 | −0.0055 0.0192 −0.0000 | 0.26 | 1.659 | 26 |
| 43 | Cl 5 | −0.0141 0.0000 −0.0142 | 0.28 | 1.458 | 40 |
| 44 | Cl 5 | 0.0143 0.0000 −0.0140 | 1.35 | 6.791 | 27 |
| 45 | Cl 5 | −0.0055 0.0192 −0.0000 | 0.48 | 1.529 | 23 |
| 46 | Cl 7 | −0.0141 0.0000 −0.0142 | 1.38 | 6.789 | 35 |
| 47 | Cl 7 | 0.0143 0.0000 −0.0140 | 0.28 | 1.485 | 40 |
| 48 | Cl 7 | −0.0055 0.0192 −0.0000 | 0.07 | 1.857 | 19 |
| 49 | Cl 9 | −0.0141 0.0000 −0.0142 | 0.27 | 1.378 | 21 |
| 50 | Cl 9 | 0.0143 0.0000 −0.0140 | 1.35 | 6.816 | 16 |
| 51 | Cl 9 | −0.0055 0.0192 −0.0000 | 0.14 | 1.585 | 21 |
| 52 | Cl 11 | −0.0141 0.0000 −0.0142 | 0.23 | 1.094 | 25 |
| 53 | Cl 11 | 0.0143 0.0000 −0.0140 | 0.23 | 1.025 | 30 |
| 54 | Cl 11 | −0.0055 0.0192 −0.0000 | 0.47 | 5.380 | 18 |
| 55 | Cl 13 | −0.0141 0.0000 −0.0142 | 0.26 | 1.153 | 19 |
| 56 | Cl 13 | 0.0143 0.0000 −0.0140 | 0.21 | 1.034 | 17 |
| 57 | Cl 13 | −0.0055 0.0192 −0.0000 | 1.69 | 5.442 | 16 |
| 58 | Rb 29 | −0.0141 0.0000 −0.0142 | 0.24 | 1.237 | 33 |
| 59 | Rb 29 | 0.0143 0.0000 −0.0140 | 0.29 | 1.418 | 16 |
| 60 | Rb 29 | −0.0055 0.0192 −0.0000 | 0.52 | 2.174 | 5 |
| 61 | Rb 31 | −0.0141 0.0000 −0.0142 | 0.23 | 1.218 | 17 |
| 62 | Rb 31 | 0.0143 0.0000 −0.0140 | 0.31 | 1.402 | 5 |
| 63 | Rb 31 | −0.0055 0.0192 −0.0000 | 0.30 | 1.882 | 24 |
| 64 | Rb 33 | −0.0141 0.0000 −0.0142 | 0.21 | 1.076 | 23 |
| 65 | Rb 33 | 0.0143 0.0000 −0.0140 | 0.28 | 1.387 | 25 |
| 66 | Rb 33 | −0.0055 0.0192 −0.0000 | 0.24 | 1.204 | 18 |
| 67 | Cd 41 | −0.0141 0.0000 −0.0142 | 1.17 | 5.826 | 24 |
| 68 | Cd 41 | 0.0143 0.0000 −0.0140 | 1.07 | 5.398 | 17 |
| 69 | Cd 41 | −0.0055 0.0192 −0.0000 | 1.38 | 6.671 | 34 |
| 70 | Cd 43 | −0.0141 0.0000 −0.0142 | 1.15 | 5.853 | 15 |
| 71 | Cd 43 | 0.0143 0.0000 −0.0140 | 1.06 | 5.421 | 22 |
| 72 | Cd 43 | −0.0055 0.0192 −0.0000 | 1.26 | 6.546 | 23 |

## The run that the report quotes

```
DAV:  28    -0.599317685358E+03    0.12677E-03   -0.36745E-04   800   0.413E-02    0.116E+00
DAV:  29    -0.599317657352E+03    0.28006E-04   -0.35492E-05   760   0.147E-02    0.107E+00
DAV:  30    -0.599317565895E+03    0.91457E-04   -0.16795E-04   576   0.319E-02    0.674E-01
DAV:  31    -0.599317544666E+03    0.21229E-04   -0.12266E-04   728   0.226E-02    0.109E-01
DAV:  32    -0.599317544957E+03   -0.29118E-06   -0.14646E-05   680   0.936E-03    0.792E-02
DAV:  33    -0.599317550667E+03   -0.57101E-05   -0.99566E-06   496   0.677E-03    0.685E-02
DAV:  34    -0.599317550548E+03    0.11951E-06   -0.88561E-07   296   0.376E-03
   1 F= -.59931755E+03 E0= -.59931755E+03  d E =-.778452E-19
```

```
  FREE ENERGIE OF THE ION-ELECTRON SYSTEM (eV)
  ---------------------------------------------------
  free  energy   TOTEN  =      -599.31755055 eV

  energy  without entropy=     -599.31755055  energy(sigma->0) =     -599.31755055
 POSITION                                       TOTAL-FORCE (eV/Angst)
 -----------------------------------------------------------------------------------
      5.15445      0.00000      5.25881        -0.009875      0.002102     -0.006346
     -2.23890      0.00000      5.25425        -0.009992      0.002226     -0.007712
      3.64043     -2.86107      3.66551         0.002985     -0.001568      0.002238
      3.52794     -2.86107     10.99197        -0.001008      0.001101     -0.001151
      3.58418     -2.50099      7.32874        -0.000962     -0.009941      0.000348
     -3.80917     -2.50099      7.32418         0.003101     -0.012038     -0.003603
      3.58418    -10.87641      7.32874         0.001732      0.016151     -0.000517
     -3.80917    -10.87641      7.32418         0.001710      0.016755      0.000856
      3.64043    -10.60800      3.66551        -0.001592      0.009989      0.001099
      3.52794    -10.60800     10.99197         0.000632      0.010129     -0.000153
     -2.23902     -7.88009      8.98695        -0.008045      0.106289     -0.003565
      5.15433     -7.88009      8.99150        -0.000824      0.033356      0.000905
      1.57015     -5.12381      1.66276         0.001546     -0.035077      0.000701
      1.45766     -5.12381      8.98923        -0.000610     -0.034504      0.000777
     -5.37943      0.00000      9.39412         0.003424      0.037113      0.001818
      2.01392      0.00000      9.39867         0.010634      0.001042      0.007085
      7.28086     -2.12749      7.33102        -0.004430     -0.017006     -0.003197
     -0.11249     -2.12749      7.32646        -0.000916     -0.016185      0.000536
     -0.16874     -2.39590     10.98969         0.000003     -0.010070     -0.000209
     -0.05625     -2.39590      3.66323        -0.004113     -0.011352      0.003688
     -0.16874    -10.14283     10.98969        -0.004128     -0.001524     -0.003754
     -0.05625    -10.14283      3.66323         0.000806     -0.000525     -0.000108
      7.28086    -10.50291      7.33102         0.000639      0.010372      0.000673
     -0.11249    -10.50291      7.32646        -0.007579      0.011490      0.007671
      1.90154     -7.88009     12.99244         0.000509      0.033165      0.000421
      2.01403     -7.88009      5.66598         0.000176      0.033187     -0.001657
      5.71071     -5.12381      5.66825         0.001003     -0.036205     -0.001765
     -1.68264     -5.12381      5.66370         0.000736     -0.036911      0.000436
     -1.87243     -4.67462      9.06613        -0.000691      0.001590     -0.000152
      5.52092     -4.67462      9.07069         0.000007     -0.004069     -0.000289
      1.82424     -8.32928      9.06841         0.001786      0.003003      0.000075
      1.93673     -8.32928      1.74195        -0.008794      0.005122     -0.000106
     -2.03225      0.00000      9.18674        -0.005641      0.000454      0.000121
      5.36110      0.00000      9.19130         0.002024     -0.001296      0.000338
      1.64745     -4.67462      5.58679         0.001335     -0.002967     -0.001028
      1.53496     -4.67462     12.91325         0.001258     -0.002803      0.000198
      5.34413     -8.32928      5.58907         0.000882      0.005275      0.005215
     -2.04922     -8.32928      5.58451         0.001431      0.004416     -0.005684
      1.80726      0.00000      5.46618         0.001289     -0.000212     -0.004346
     -5.58609      0.00000      5.46162         0.000893      0.000075      0.003199
     -2.00207    -10.39581      9.15419         0.033120     -0.131958      0.001496
      5.39675    -10.41504      9.15875         0.000276     -0.003089     -0.000325
      1.81256     -2.58886      1.83001         0.000884      0.019363      0.001097
      1.70007     -2.58886      9.15647        -0.000914      0.002689     -0.000666
      1.65914    -10.41504     12.82519        -0.000025     -0.002085     -0.000054
      1.77163    -10.41504      5.49873        -0.003404     -0.001544      0.004816
      5.46829     -2.58886      5.50101        -0.000688      0.003025      0.000520
     -1.92506     -2.58886      5.49645        -0.000586      0.003450      0.000062
 -----------------------------------------------------------------------------------
    total drift:                               -0.000021     -0.000221      0.000062
```

## Frequencies at the wave vectors that the supercell holds, in THz

(0.500, 0.500, 0.000): 0.52 0.75 0.94 0.95 1.00 1.08 1.14 1.19 1.20 1.23 1.47 1.51 1.58 1.60 1.64 1.68 1.69 1.77 1.79 1.87 1.95 2.08 2.09 2.31 2.40 2.45 2.52 2.63 2.69 2.73 2.76 2.80 2.82 2.89 2.94 2.97 3.01 3.09 3.09 3.21 3.21 3.24 3.27 3.28 3.35 3.36 3.49 3.51 3.62 3.79 3.84 3.86 4.03 4.11 4.18 4.33 4.49 4.56 4.96 4.99 6.34 6.38 7.06 7.07 7.23 7.27 7.43 7.45 7.83 7.95 8.26 8.29

Further known sources of error: the electrons' incomplete convergence; the phonons' missing dipole–dipole term.
